# A search for the full decomposition for F1-1: BaMgZnCd2O5

Its self-consistent runs, the preliminary ones and those for corrections included. Energies and band edges depend on the cutoff and k-points, and different programs and functionals share no zero
| Program | Functional | Cutoff (eV) | Cell | Å³/atom | k-points | Energy (eV) | Pressure (GPa) | Largest force (eV/Å) |
| --- | --- | --- | --- | --- | --- | --- | --- | --- |
| VASP | r2scan+rvv10 (spin) | 500 | Cd1O1 | 13.003 | 16 | −28.12849 |  | 0.0000 |
| VASP | r2scan+rvv10 | 600 | Cd1O1 | 12.897 | 35 | −28.12960 | −0.056 | 0.0000 |
| VASP | r2scan+rvv10 (spin) | 500 | Cd1O1 | 12.897 | 29 | −28.13166 |  | 0.0000 |
| VASP | r2scan+rvv10 | 500 | Cd1O1 | 12.897 | 29 | −28.13166 |  | 0.0000 |
| VASP | r2scan+rvv10 | 600 | Cd1O1 | 12.897 | 145 | −28.12978 | −0.031 | 0.0000 |
| VASP | r2scan+rvv10 (spin) | 500 | Mg1O1 | 9.263 | 16 | −15.89598 |  | 0.0000 |
| VASP | r2scan+rvv10 | 600 | Mg1O1 | 9.173 | 16 | −15.89379 | 0.041 | 0.0000 |
| VASP | r2scan+rvv10 | 600 | Mg1O1 | 9.173 | 47 | −15.89402 | 0.042 | 0.0000 |
| VASP | r2scan+rvv10 (spin) | 500 | Ba3Zn3O6 | 16.781 | 7 | −169.81212 |  | 0.0660 |
| VASP | r2scan+rvv10 | 600 | Ba3Zn3O6 | 16.633 | 6 | −169.81288 | −0.020 | 0.0132 |
| VASP | r2scan+rvv10 | 600 | Ba3Zn3O6 | 16.633 | 19 | −169.81698 | −0.026 | 0.0138 |
| VASP | r2scan+rvv10 (spin) | 500 | Ba2Cd4 | 31.850 | 11 | −135.96882 |  | 0.0495 |
| VASP | r2scan+rvv10 | 600 | Ba2Cd4 | 30.842 | 12 | −135.97054 | −0.007 | 0.0010 |
| VASP | r2scan+rvv10 (spin) | 500 | Ba2Cd4 | 30.842 | 33 | −135.91887 |  | 0.0439 |
| VASP | r2scan+rvv10 | 500 | Ba2Cd4 | 30.842 | 33 | −135.91888 |  | 0.0426 |
| VASP | r2scan+rvv10 | 600 | Ba2Cd4 | 30.842 | 51 | −135.93381 | 0.111 | 0.0247 |
| VASP | r2scan+rvv10 (spin) | 500 | Ba3Mg2Cd9 | 27.914 | 6 | −272.08032 |  | 0.1114 |
| VASP | r2scan+rvv10 | 600 | Ba3Mg2Cd9 | 27.396 | 8 | −272.02079 | −0.007 | 0.0084 |
| VASP | r2scan+rvv10 (spin) | 500 | Ba3Mg2Cd9 | 27.396 | 17 | −272.10867 |  | 0.0442 |
| VASP | r2scan+rvv10 | 500 | Ba3Mg2Cd9 | 27.396 | 17 | −272.10868 |  | 0.0443 |
| VASP | r2scan+rvv10 | 600 | Ba3Mg2Cd9 | 27.396 | 30 | −272.12971 | −0.012 | 0.0494 |
| VASP | r2scan+rvv10 (spin) | 500 | Ba2Mg18Cd4 | 25.146 | 6 | −209.43165 |  | 0.0732 |
| VASP | r2scan+rvv10 | 600 | Ba2Mg18Cd4 | 24.553 | 6 | −209.49165 | 0.003 | 0.0124 |
| VASP | r2scan+rvv10 | 600 | Ba2Mg18Cd4 | 24.553 | 17 | −209.52645 | 0.070 | 0.0440 |
| VASP | r2scan+rvv10 (spin) | 500 | Ba2Zn18Mg8 | 18.282 | 4 | −244.33469 |  | 0.2100 |
| VASP | r2scan+rvv10 | 600 | Ba2Zn18Mg8 | 17.995 | 5 | −245.15715 | 0.056 | 0.0025 |
| VASP | r2scan+rvv10 (spin) | 500 | Ba2Zn18Mg8 | 17.995 | 12 | −245.49416 |  | 0.1424 |
| VASP | r2scan+rvv10 | 500 | Ba2Zn18Mg8 | 17.995 | 12 | −245.49419 |  | 0.1428 |
| VASP | r2scan+rvv10 | 600 | Ba2Zn18Mg8 | 17.995 | 18 | −245.49333 | 0.344 | 0.1457 |
| VASP | r2scan+rvv10 (spin) | 500 | Ba2Zn10 | 19.523 | 8 | −142.60076 |  | 0.1522 |
| VASP | r2scan+rvv10 | 600 | Ba2Zn10 | 19.278 | 12 | −142.83653 | −0.085 | 0.0067 |
| VASP | r2scan+rvv10 (spin) | 500 | Ba2Zn10 | 19.278 | 26 | −142.70993 |  | 0.1192 |
| VASP | r2scan+rvv10 | 500 | Ba2Zn10 | 19.278 | 26 | −142.70994 |  | 0.1195 |
| VASP | r2scan+rvv10 | 600 | Ba2Zn10 | 19.278 | 45 | −142.76844 | 0.215 | 0.0877 |
| VASP | r2scan+rvv10 | 600 | Ba2Zn10 | 19.267 | 45 | −142.78975 | 0.021 | 0.0179 |
| VASP | r2scan+rvv10 (spin) | 500 | Ba3Cd8Mg3 | 28.161 | 6 | −256.05797 |  | 0.1057 |
| VASP | r2scan+rvv10 | 600 | Ba3Cd8Mg3 | 27.713 | 8 | −256.06342 | −0.001 | 0.0098 |
| VASP | r2scan+rvv10 (spin) | 500 | Ba3Cd8Mg3 | 27.713 | 17 | −256.11875 |  | 0.0480 |
| VASP | r2scan+rvv10 | 500 | Ba3Cd8Mg3 | 27.713 | 17 | −256.11875 |  | 0.0475 |
| VASP | r2scan+rvv10 | 600 | Ba3Cd8Mg3 | 27.713 | 30 | −256.11513 | 0.013 | 0.0849 |
| VASP | r2scan+rvv10 (spin) | 500 | Ba2Mg4Cd13 | 24.189 | 6 | −331.95494 |  | 0.0989 |
| VASP | r2scan+rvv10 | 600 | Ba2Mg4Cd13 | 23.713 | 6 | −331.99415 | 0.010 | 0.0102 |
| VASP | r2scan+rvv10 (spin) | 500 | Ba2Mg4Cd13 | 23.713 | 13 | −332.13267 |  | 0.1645 |
| VASP | r2scan+rvv10 | 500 | Ba2Mg4Cd13 | 23.713 | 13 | −332.13266 |  | 0.1656 |
| VASP | r2scan+rvv10 | 600 | Ba2Mg4Cd13 | 23.713 | 19 | −332.04429 | −0.106 | 0.1871 |
| VASP | r2scan+rvv10 (spin) | 500 | Ba2Mg14Cd3 | 25.604 | 6 | −172.75134 |  | 0.1158 |
| VASP | r2scan+rvv10 | 600 | Ba2Mg14Cd3 | 25.297 | 6 | −172.78127 | 0.005 | 0.0204 |
| VASP | r2scan+rvv10 | 600 | Ba2Mg14Cd3 | 25.297 | 16 | −172.97025 | −0.084 | 0.1318 |
| VASP | r2scan+rvv10 (spin) | 500 | Mg4Zn8 | 15.964 | 8 | −85.85773 |  | 0.0621 |
| VASP | r2scan+rvv10 | 600 | Mg4Zn8 | 15.797 | 10 | −85.88786 | −0.083 | 0.0025 |
| VASP | r2scan+rvv10 (spin) | 500 | Mg4Zn8 | 15.797 | 24 | −85.90358 |  | 0.0348 |
| VASP | r2scan+rvv10 | 500 | Mg4Zn8 | 15.797 | 24 | −85.90359 |  | 0.0347 |
| VASP | r2scan+rvv10 | 600 | Mg4Zn8 | 15.797 | 30 | −85.94547 | 0.141 | 0.0339 |
| VASP | r2scan+rvv10 (spin) | 500 | Ba3Mg1Cd10 | 27.872 | 6 | −287.73065 |  | 0.1229 |
| VASP | r2scan+rvv10 | 600 | Ba3Mg1Cd10 | 27.415 | 8 | −287.72246 | −0.033 | 0.0071 |
| VASP | r2scan+rvv10 (spin) | 500 | Ba3Mg1Cd10 | 27.415 | 17 | −287.78893 |  | 0.0618 |
| VASP | r2scan+rvv10 | 500 | Ba3Mg1Cd10 | 27.415 | 17 | −287.78893 |  | 0.0611 |
| VASP | r2scan+rvv10 | 600 | Ba3Mg1Cd10 | 27.415 | 30 | −287.79428 | −0.087 | 0.0768 |
